# Searches of neighbouring compositions: Si4SnPbO12

DFT here is VASP in r²SCAN+rVV10. “The potential” is a learned interatomic potential.

Si3SnPbO9, as DFT relaxed it:
P-6c2; a 6.611, b 6.611, c 9.883, α 90.0, β 90.0, γ 120.0
Si 6k 0.719 0.616 0.250
Sn 2a 0.000 0.000 0.000
Pb 2c 0.333 0.667 0.000
O 6k 0.917 0.537 0.250
O 12l 0.730 0.754 0.113
Si has 4 O at 1.61–1.63 Å; Sn has 6 O at 2.04 Å; Pb has 6 O at 2.64 Å.

The relaxation of Si3SnPbO9 on the coarser k-mesh, printed by the script:
step   energy/eV  volume/Å³  force/(eV/Å)  pressure/GPa  cycles
   1  -387.70227    370.419         0.158         1.865      10
   2    -387.728    374.058        0.0068         0.049      13

VASP's OSZICAR for Si3SnPbO9, on the final 4×4×3 k-mesh:
       N       E                     dE             d eps       ncg     rms          rms(c)
DAV:   1    -0.387886628223E+03   -0.38789E+03   -0.57058E+00  4048   0.308E+01    0.595E+00
DAV:   2    -0.387733514876E+03    0.15311E+00   -0.71046E-01  4120   0.143E+01    0.387E+00
DAV:   3    -0.387732048960E+03    0.14659E-02   -0.29544E-01  4224   0.566E+00    0.170E+00
DAV:   4    -0.387727903158E+03    0.41458E-02   -0.55994E-02  4224   0.319E+00    0.717E-01
DAV:   5    -0.387728670758E+03   -0.76760E-03   -0.58571E-03  4200   0.153E+00    0.295E-01
DAV:   6    -0.387728132075E+03    0.53868E-03   -0.10863E-03  4192   0.488E-01    0.172E-01
DAV:   7    -0.387728068526E+03    0.63548E-04   -0.30780E-04  3880   0.152E-01    0.677E-02
DAV:   8    -0.387728040366E+03    0.28160E-04   -0.10280E-04  3240   0.155E-01    0.203E-02
DAV:   9    -0.387728043771E+03   -0.34051E-05   -0.42752E-05  2368   0.489E-02
   1 F= -.38772804E+03 E0= -.38772804E+03  d E =-.262446-101

Si4PbO9, as DFT relaxed it:
P-1; a 4.783, b 8.248, c 10.963, α 69.1, β 85.8, γ 88.3
Si 2i 0.819 0.046 0.747
Si 2i 0.674 0.184 0.189
Si 2i 0.319 0.708 0.110
Si 2i 0.200 0.486 0.750
Pb 2i 0.627 0.714 0.496
O 2i 0.356 0.350 0.872
O 2i 0.259 0.890 0.130
O 2i 0.761 0.187 0.609
O 2i 0.243 0.725 0.965
O 2i 0.155 0.996 0.748
O 2i 0.133 0.553 0.217
O 2i 0.345 0.138 0.219
O 2i 0.683 0.524 0.388
O 2i 0.745 0.315 0.263
Si has 4 O at 1.58–1.64 Å; Pb has 3 O at 2.23–2.41 Å.

The relaxation of Si4PbO9 on the coarser k-mesh, printed by the script:
step   energy/eV  volume/Å³  force/(eV/Å)  pressure/GPa  cycles
   1  -362.67722    411.733        0.4339         1.432      10
   2  -362.69281    403.551        0.4398         1.819      13
   3  -362.73278    402.948        0.0818        -0.154      10
   4  -362.73246    405.853        0.0855        -0.258      12
   5  -362.73617    404.792        0.0148        -0.019      13
   6  -362.73657    403.019        0.0168         0.004      16

VASP's OSZICAR for Si4PbO9, on the final 5×3×3 k-mesh:
       N       E                     dE             d eps       ncg     rms          rms(c)
DAV:   1    -0.362756394028E+03   -0.36276E+03   -0.53400E+00  7596   0.167E+01    0.534E+00
DAV:   2    -0.362750399056E+03    0.59950E-02   -0.38541E-01  9252   0.406E+00    0.435E+00
DAV:   3    -0.362769334518E+03   -0.18935E-01   -0.32212E-01  8404   0.288E+00    0.277E+00
DAV:   4    -0.362735732600E+03    0.33602E-01   -0.11453E-01  9076   0.202E+00    0.210E-01
DAV:   5    -0.362736567871E+03   -0.83527E-03   -0.11512E-02  8524   0.502E-01    0.962E-02
DAV:   6    -0.362736564355E+03    0.35158E-05   -0.47919E-04  9428   0.168E-01    0.451E-02
DAV:   7    -0.362736568542E+03   -0.41867E-05   -0.12490E-04  9140   0.971E-02    0.218E-02
DAV:   8    -0.362736564221E+03    0.43209E-05   -0.20521E-05  5564   0.410E-02
   1 F= -.36273656E+03 E0= -.36273656E+03  d E =-.209789E-39

Si2PbO5, as DFT relaxed it:
P-1; a 7.467, b 7.848, c 8.727, α 86.3, β 72.1, γ 72.8
Si 2i 0.147 0.387 0.650
Si 2i 0.286 0.433 0.301
Si 2i 0.693 0.954 0.158
Si 2i 0.748 0.907 0.806
Pb 2i 0.768 0.189 0.481
Pb 2i 0.243 0.631 0.922
O 2i 0.704 0.672 0.531
O 2i 0.534 0.045 0.810
O 2i 0.842 0.427 0.293
O 2i 0.200 0.230 0.771
O 2i 0.543 0.479 0.777
O 2i 0.721 0.707 0.826
O 2i 0.198 0.053 0.036
O 2i 0.077 0.595 0.350
O 2i 0.289 0.873 0.766
O 2i 0.094 0.064 0.357
Si has 4 O at 1.59–1.65 Å; Pb has 3 or 4 O at 2.21–2.51 Å.

The relaxation of Si2PbO5 on the coarser k-mesh, printed by the script:
step   energy/eV  volume/Å³  force/(eV/Å)  pressure/GPa  cycles
   1   -490.9885    466.773        0.4357         1.455       9
   2  -490.98227    457.493        0.4455         2.155      13
   3  -491.03657    464.271        0.0905        -0.201      11
   4  -491.03433    464.487        0.0618        -0.151      12
   5  -491.04194    464.515        0.0185         0.029      13

VASP's OSZICAR for Si2PbO5, on the final 4×3×3 k-mesh:
       N       E                     dE             d eps       ncg     rms          rms(c)
DAV:   1    -0.491101736920E+03   -0.49110E+03   -0.54092E+00  8054   0.163E+01    0.553E+00
DAV:   2    -0.491049586593E+03    0.52150E-01   -0.43254E-01  9576   0.508E+00    0.430E+00
DAV:   3    -0.491056174638E+03   -0.65880E-02   -0.23870E-01  9996   0.243E+00    0.876E-01
DAV:   4    -0.491044938558E+03    0.11236E-01   -0.12294E-01  9984   0.243E+00    0.927E-01
DAV:   5    -0.491041554134E+03    0.33844E-02   -0.13255E-02  9480   0.756E-01    0.102E-01
DAV:   6    -0.491041647265E+03   -0.93131E-04   -0.27193E-03 10376   0.261E-01    0.824E-02
DAV:   7    -0.491041625153E+03    0.22113E-04   -0.26648E-04  9016   0.101E-01    0.280E-02
DAV:   8    -0.491041625015E+03    0.13760E-06   -0.12670E-05  4776   0.354E-02
   1 F= -.49104163E+03 E0= -.49104163E+03  d E =-.392099E-29

Si2SnO6, as DFT relaxed it:
C2/c; a 9.668, b 8.887, c 5.337, α 90.0, β 109.7, γ 90.0
Si 8f 0.802 0.584 0.264
Sn 4e 0.000 0.891 0.250
O 8f 0.859 0.508 0.041
O 8f 0.852 0.756 0.307
O 8f 0.620 0.430 0.648
Si has 4 O at 1.60–1.67 Å; Sn has 6 O at 1.97–2.14 Å.

The relaxation of Si2SnO6 on the coarser k-mesh, printed by the script:
step   energy/eV  volume/Å³  force/(eV/Å)  pressure/GPa  cycles
   1   -199.8766    218.743        0.1078        -1.116      10
   2    -199.891    215.632        0.0204          0.01      10
   3  -199.89133    215.911         0.009         0.085      13

VASP's OSZICAR for Si2SnO6, on the final 5×4×4 k-mesh:
       N       E                     dE             d eps       ncg     rms          rms(c)
DAV:   1    -0.199903371414E+03   -0.19990E+03   -0.39900E+00  8020   0.232E+01    0.478E+00
DAV:   2    -0.199895620216E+03    0.77512E-02   -0.33043E-01  8452   0.514E+00    0.381E+00
DAV:   3    -0.199900563886E+03   -0.49437E-02   -0.14258E-01  8300   0.326E+00    0.943E-01
DAV:   4    -0.199890956601E+03    0.96073E-02   -0.42682E-02  8092   0.194E+00    0.398E-01
DAV:   5    -0.199891340828E+03   -0.38423E-03   -0.43115E-03  8204   0.607E-01    0.744E-02
DAV:   6    -0.199891339144E+03    0.16835E-05   -0.19615E-04  7572   0.374E-01    0.459E-02
DAV:   7    -0.199891348382E+03   -0.92377E-05   -0.15564E-05  4380   0.135E-01    0.162E-02
DAV:   8    -0.199891352163E+03   -0.37805E-05   -0.34845E-05  5308   0.949E-02
   1 F= -.19989135E+03 E0= -.19989135E+03  d E =-.369107E-21

PbO2, as DFT relaxed it:
P42/mnm; a 4.964, b 4.964, c 3.413, α 90.0, β 90.0, γ 90.0
Pb 2a 0.000 0.000 0.000
O 4f 0.307 0.307 0.000
Pb has 6 O at 2.16–2.18 Å.

The relaxation of PbO2 on the coarser k-mesh, printed by the script:
step   energy/eV  volume/Å³  force/(eV/Å)  pressure/GPa  cycles
   1  -140.24211     85.017        0.0891         -1.02       9
   2  -140.24897     84.122        0.0162         0.037      10

VASP's OSZICAR for PbO2, on the final 7×5×5 k-mesh:
       N       E                     dE             d eps       ncg     rms          rms(c)
DAV:   1    -0.140243327417E+03   -0.14024E+03   -0.12698E+00  3360   0.169E+01    0.930E-01
DAV:   2    -0.140243872631E+03   -0.54521E-03   -0.63475E-02  4072   0.312E+00    0.488E-01
DAV:   3    -0.140244463064E+03   -0.59043E-03   -0.38542E-03  3472   0.813E-01    0.128E-01
DAV:   4    -0.140244632277E+03   -0.16921E-03   -0.42183E-04  3864   0.206E-01    0.272E-02
DAV:   5    -0.140244623292E+03    0.89850E-05   -0.53127E-05  3728   0.153E-01    0.839E-03
DAV:   6    -0.140244625645E+03   -0.23535E-05   -0.41159E-06  2448   0.214E-02    0.327E-03
DAV:   7    -0.140244624386E+03    0.12595E-05   -0.84931E-07  1736   0.114E-02
   1 F= -.14024462E+03 E0= -.14024462E+03  d E =-.158590E-05

The lowest states of the two searches for Si3SnPbO9, in the potential:
group  atoms  Å³/atom  meV/atom
P-6c2     28    13.23       0.0
P-6c2     28    13.23       0.0
C2        14    12.40      11.5
P-1       28    12.60      32.9
P-1       28    12.60      32.9
R3        14    15.27      37.4
R3        14    15.26      37.4
R3        14    15.88      46.3
P1        28    12.62      52.6
P1        28    12.38      54.9
P1        28    13.78      55.1
P1        14    12.91      57.9

The lowest of them:
P-6c2; a 6.589, b 6.589, c 9.853, α 90.0, β 90.0, γ 120.0
Si 6k 0.720 0.616 0.250
Sn 2a 0.000 0.000 0.000
Pb 2c 0.333 0.667 0.000
O 6k 0.917 0.537 0.250
O 12l 0.731 0.755 0.113
Si has 4 O at 1.61–1.63 Å; Sn has 6 O at 2.03 Å; Pb has 6 O at 2.63 Å.

The lowest states of the two searches for Si4SnPbO11, in the potential:
group  atoms  Å³/atom  meV/atom
P-1       34    13.51       0.0
P1        34    13.92       1.7
P1        34    13.95       1.9
P1        17    13.96       2.0
P1        17    13.83       5.9
P1        34    13.38      15.7
P1        17    12.44      16.7
P1        17    13.84      26.3
P1        17    14.51      29.6
P1        17    12.72      30.6
P1        34    13.73      32.2
P1        17    14.46      32.6

The lowest of them:
P-1; a 6.893, b 7.812, c 9.933, α 92.2, β 110.2, γ 111.3
Si 2i 0.484 0.800 0.271
Si 2i 0.690 0.852 0.049
Si 2i 0.959 0.646 0.187
Si 2i 0.232 0.394 0.579
Sn 2i 0.219 0.773 0.743
Pb 2i 0.693 0.862 0.682
O 2i 0.139 0.943 0.852
O 2i 0.112 0.571 0.847
O 2i 0.315 0.618 0.621
O 2i 0.227 0.772 0.237
O 2i 0.834 0.727 0.051
O 2i 0.508 0.754 0.121
O 2i 0.366 0.984 0.646
O 2i 0.905 0.692 0.592
O 2i 0.911 0.710 0.327
O 2i 0.559 0.857 0.880
O 2i 0.454 0.341 0.622
Si has 4 O at 1.58–1.65 Å; Sn has 6 O at 1.98–2.09 Å; Pb has 6 O at 2.44–2.76 Å.

The lowest of them:
P-1; a 5.382, b 6.618, c 6.988, α 112.5, β 107.3, γ 95.6
Si 2i 0.825 0.808 0.102
Sn 2i 0.830 0.360 0.231
Pb 2i 0.391 0.207 0.458
O 2i 0.219 0.504 0.457
O 2i 0.892 0.074 0.278
O 2i 0.906 0.237 0.952
O 2i 0.757 0.653 0.221
O 2i 0.572 0.762 0.881
Si has 4 O at 1.63–1.64 Å; Sn has 6 O at 1.99–2.12 Å; Pb has 5 O at 2.26–2.52 Å.

The lowest states of the two searches for Si2SnPbO7, in the potential:
group  atoms  Å³/atom  meV/atom
P-1       22    12.62       0.0
P-1       22    12.62       0.0
P21       22    13.05       3.6
P21       22    13.05       3.6
P-1       22    12.28       7.9
P-1       22    12.28       7.9
P-1       22    12.44      18.0
P-1       22    12.44      18.0
P-1       22    13.09      21.3
P-1       22    13.09      21.3
P21/c     44    13.37      23.7
P21/c     44    13.38      23.7

The lowest of them:
P-1; a 6.509, b 6.604, c 7.212, α 86.4, β 65.7, γ 79.3
Si 2i 0.655 0.127 0.133
Si 2i 0.215 0.618 0.260
Sn 2i 0.073 0.148 0.286
Pb 2i 0.640 0.712 0.393
O 2i 0.794 0.914 0.011
O 2i 0.754 0.172 0.298
O 2i 0.392 0.101 0.282
O 2i 0.605 0.472 0.645
O 2i 0.047 0.458 0.275
O 2i 0.337 0.691 0.029
O 2i 0.945 0.166 0.608
Si has 4 O at 1.60–1.68 Å; Sn has 6 O at 1.98–2.17 Å; Pb has 5 O at 2.29–2.69 Å.

The lowest states of the two searches for Si6SnPbO15, in the potential:
group  atoms  Å³/atom  meV/atom
R3        23    12.42       0.0
P1        46    13.02      11.1
P1        46    13.13      14.3
P1        23    14.80      15.6
P1        23    15.01      21.2
P1        46    14.51      26.0
P1        23    14.06      32.2
P1        23    13.16      32.9
P1        23    12.71      33.2
P1        23    12.89      34.2
P1        23    14.64      36.6
P1        46    14.48      37.1

The lowest of them:
R3; a 11.806, b 11.806, c 7.099, α 90.0, β 90.0, γ 120.0
Si 9b 0.411 0.322 0.612
Si 9b 0.262 0.020 0.724
Sn 3a 0.000 0.000 0.488
Pb 3a 0.000 0.000 0.951
O 9b 0.165 0.328 0.334
O 9b 0.157 0.104 0.325
O 9b 0.522 0.227 0.026
O 9b 0.393 0.046 0.280
O 9b 0.274 0.281 0.054
Si has 4 O at 1.59–1.64 Å; Sn has 6 O at 2.01–2.11 Å; Pb has 3 O at 2.39 Å.

The lowest states of the two searches for Si2SnO6, in the potential:
group  atoms  Å³/atom  meV/atom
C2/c      18    11.90       0.0
C2/c      18    11.90       0.0
P-31m      9     8.91      10.6
P-31m      9     8.91      10.6
C2/m      18    11.97      47.0
P1        18    12.86      50.8
P321      27     8.85      57.5
P321      27     8.85      57.5
P-1       18    12.65      62.8
P-1       18    12.65      62.8
C2/m       9     9.33      66.9
C2/m       9     9.33      66.9

The lowest of them:
C2/c; a 9.642, b 8.862, c 5.324, α 90.0, β 109.7, γ 90.0
Si 8f 0.802 0.584 0.262
Sn 4e 0.000 0.108 0.750
O 8f 0.148 0.244 0.697
O 8f 0.858 0.507 0.039
O 8f 0.619 0.569 0.146
Si has 4 O at 1.59–1.67 Å; Sn has 6 O at 1.96–2.12 Å.

The lowest states of the two searches for Si2PbO6, in the potential:
group  atoms  Å³/atom  meV/atom
P1        36    15.55       0.0
P1        36    15.74       0.0
P21       36    15.40       0.2
P21       36    15.40       0.2
P-31m      9     9.42       4.5
P-31m      9     9.42       4.5
P1        54    15.98       5.2
P1        54    15.97       5.4
P-1       36    15.10       6.0
P1        54    16.10       6.9
P1        36    16.66       9.5
P1        54    16.98      11.4

The lowest of them:
P1; a 5.295, b 8.396, c 12.666, α 90.4, β 96.3, γ 90.5
Si 0.303 0.913 0.017
Si 0.215 0.491 0.508
Si 0.305 0.259 0.947
Si 0.157 0.145 0.447
Si 0.727 0.648 0.545
Si 0.810 0.760 0.053
Si 0.665 0.996 0.482
Si 0.818 0.418 0.986
Pb 0.111 0.590 0.782
Pb 0.591 0.318 0.715
Pb 0.731 0.090 0.216
Pb 0.240 0.815 0.282
O 0.182 0.336 0.431
O 0.279 0.067 0.941
O 0.048 0.805 0.987
O 0.759 0.568 0.661
O 0.908 0.115 0.510
O 0.280 0.336 0.831
O 0.792 0.472 0.863
O 0.414 0.085 0.518
O 0.250 0.444 0.632
O 0.545 0.811 0.986
O 0.516 0.911 0.756
O 0.738 0.930 0.786
O 0.813 0.568 0.066
O 0.715 0.839 0.555
O 0.464 0.588 0.477
O 0.342 0.960 0.141
O 0.587 0.298 0.009
O 0.620 0.951 0.358
O 0.117 0.056 0.334
O 0.086 0.327 0.016
O 0.847 0.845 0.168
O 0.969 0.605 0.481
O 0.649 0.470 0.277
O 0.443 0.458 0.226
Si has 4 O at 1.60–1.64 Å; Pb has 4 O at 2.25–2.45 Å; O–O contacts of 1.21 Å.

The lowest states of the two searches for Si3Pb2O9, in the potential:
group  atoms  Å³/atom  meV/atom
P-6c2     28    13.66       0.0
P-6c2     28    13.66       0.0
C2        14    12.91      11.2
P-1       28    13.07      21.0
P-1       28    13.07      21.0
R3        14    15.91      35.3
R3        14    15.91      35.3
P1        28    13.19      39.9
R3        14    16.32      40.9
R3        28    16.30      40.9
P1        28    13.76      41.2
P1        56    14.46      41.7

The lowest of them:
P-6c2; a 6.661, b 6.661, c 9.951, α 90.0, β 90.0, γ 120.0
Si 6k 0.377 0.434 0.750
Pb 2a 0.000 0.000 0.500
Pb 2e 0.667 0.333 0.500
O 12l 0.920 0.616 0.614
O 6k 0.578 0.873 0.250
Si has 4 O at 1.62–1.63 Å; Pb has 6 O at 2.13–2.60 Å.

The lowest states of the two searches for Si2PbO5, in the potential:
group  atoms  Å³/atom  meV/atom
P-1       32    14.59       0.0
P-1       16    14.96       0.3
P-1       16    14.96       0.3
P1        48    14.30       5.1
P21       16    15.19       6.0
P1        48    14.60       6.3
P-1       64    14.54       8.2
P1        64    14.47       9.6
P1        32    15.14      11.6
P21/c     32    16.82      15.2
P-1       32    15.63      17.2
Pna21     32    17.26      17.5

The lowest of them:
P-1; a 7.487, b 7.863, c 8.723, α 86.1, β 72.2, γ 72.8
Si 2i 0.147 0.387 0.651
Si 2i 0.283 0.431 0.301
Si 2i 0.692 0.956 0.160
Si 2i 0.747 0.908 0.806
Pb 2i 0.774 0.188 0.476
Pb 2i 0.249 0.628 0.918
O 2i 0.707 0.671 0.531
O 2i 0.535 0.042 0.804
O 2i 0.837 0.430 0.294
O 2i 0.201 0.228 0.770
O 2i 0.545 0.483 0.778
O 2i 0.725 0.707 0.825
O 2i 0.205 0.049 0.034
O 2i 0.076 0.593 0.349
O 2i 0.287 0.872 0.766
O 2i 0.093 0.063 0.354
Si has 4 O at 1.58–1.64 Å; Pb has 3 or 4 O at 2.18–2.53 Å.

The lowest states of the two searches for Si4PbO9, in the potential:
group  atoms  Å³/atom  meV/atom
P-1       28    14.71       0.0
P-1       28    14.33       0.3
P1        28    14.78       3.0
P21       28    14.58       3.7
P-1       28    14.79       3.9
P1        28    15.10       5.7
P1        28    15.05       8.4
P1        28    15.00       9.6
P1        28    15.15      10.2
P1        28    15.11      12.2
P1        28    15.40      12.8
P1        28    15.10      12.8

The lowest of them:
P-1; a 4.832, b 8.330, c 10.979, α 69.2, β 85.6, γ 88.0
Si 2i 0.808 0.046 0.746
Si 2i 0.686 0.182 0.190
Si 2i 0.303 0.709 0.109
Si 2i 0.214 0.486 0.753
Pb 2i 0.624 0.709 0.494
O 2i 0.379 0.356 0.872
O 2i 0.257 0.888 0.132
O 2i 0.749 0.187 0.609
O 2i 0.230 0.733 0.963
O 2i 0.137 0.992 0.743
O 2i 0.111 0.561 0.214
O 2i 0.363 0.131 0.219
O 2i 0.670 0.523 0.386
O 2i 0.742 0.317 0.260
Si has 4 O at 1.58–1.64 Å; Pb has 3 O at 2.19–2.36 Å.

The lowest states of the two searches for SiSnO4, in the potential:
group  atoms  Å³/atom  meV/atom
Pbcn      24     9.56       0.0
Pbcn      24     9.56       0.0
I41/a     24     9.62      23.4
I41/a     24     9.62      23.4
P2        24     9.57      73.6
Cmcm      12    11.48      78.5
Cmcm      12    11.48      78.5
P2        24     9.58      79.2
Pnma      24    11.70      81.9
Pnma      24    11.70      81.9
P2/c      12     9.43      83.1
Pnma      24    10.09      91.3

The lowest of them:
Pbcn; a 4.468, b 11.119, c 4.618, α 90.0, β 90.0, γ 90.0
Si 4c 0.500 0.935 0.250
Sn 4c 0.000 0.168 0.250
O 8d 0.220 0.680 0.601
O 8d 0.717 0.952 0.935
Si has 6 O at 1.75–1.80 Å; Sn has 6 O at 2.03–2.07 Å.

The lowest states of the two searches for SiPbO4, in the potential:
group  atoms  Å³/atom  meV/atom
Pbcn      24    10.30       0.0
Pbcn      24    10.30       0.0
P21       24    13.26      49.4
P21       24    13.26      49.4
P21       24    13.49      54.7
P-1       24    15.19      64.5
P-1       24    15.25      65.1
P1        24    15.21      65.6
P1        24    13.07      66.0
P1        24    13.06      66.0
Cmcm      12    12.42      69.3
Pnma      24    12.69      73.5

The lowest of them:
Pbcn; a 4.625, b 11.429, c 4.675, α 90.0, β 90.0, γ 90.0
Si 4c 0.500 0.436 0.750
Pb 4c 0.000 0.335 0.250
O 8d 0.709 0.456 0.061
O 8d 0.718 0.324 0.610
Si has 6 O at 1.76–1.80 Å; Pb has 6 O at 2.12–2.18 Å.
